# Searches of neighbouring compositions: LaYb2Ge3F19

DFT here is VASP in r²SCAN+rVV10. “The potential” is a learned interatomic potential.

LaYb2Ge4F23, as DFT relaxed it:
P1; a 5.297, b 8.726, c 9.928, α 113.1, β 99.1, γ 92.2
La 0.562 0.117 0.945
Yb 0.962 0.494 0.373
Yb 0.688 0.848 0.225
Ge 0.101 0.504 0.002
Ge 0.004 0.898 0.739
Ge 0.252 0.078 0.388
Ge 0.563 0.512 0.678
F 0.721 0.993 0.705
F 0.066 0.502 0.823
F 0.859 0.327 0.936
F 0.208 0.059 0.727
F 0.964 0.018 0.441
F 0.147 0.504 0.191
F 0.709 0.305 0.190
F 0.614 0.928 0.048
F 0.074 0.946 0.202
F 0.399 0.894 0.390
F 0.343 0.682 0.078
F 0.523 0.104 0.306
F 0.795 0.746 0.765
F 0.726 0.648 0.296
F 0.854 0.642 0.049
F 0.348 0.554 0.525
F 0.782 0.445 0.535
F 0.403 0.215 0.569
F 0.984 0.760 0.548
F 0.116 0.252 0.357
F 0.290 0.820 0.795
F 0.031 0.037 0.939
F 0.348 0.364 0.969
La has 8 F at 2.26–2.65 Å; Yb has 7 or 8 F at 2.12–2.35 Å; Ge has 3 or 6 F at 1.75–2.13 Å.

The relaxation of LaYb2Ge4F23 on the coarser k-mesh, printed by the script:
step   energy/eV  volume/Å³  force/(eV/Å)  pressure/GPa  cycles
   1  -314.22793    419.724        0.6187         1.704       5
   2  -314.22794    419.724        0.6188         1.709       5
   3  -314.23003    411.375        0.6324          2.48      93
   4  -314.31294    414.993        0.0555         -0.01      38
   5  -314.30694    415.338        0.1008        -0.136      35
   6  -314.31816    414.053        0.0442        -0.014      18
   7  -314.31754    412.131        0.0235         0.495      20
   8  -314.31869    413.201        0.0247         0.243      30
   9  -314.31939    415.802        0.0291        -1.066      33
  10  -314.31874    414.271        0.0232         0.168      26

VASP's OSZICAR for LaYb2Ge4F23, on the final 5×3×3 k-mesh:
       N       E                     dE             d eps       ncg     rms          rms(c)
DAV:   1    -0.314318848446E+03   -0.31432E+03   -0.44951E-04 29598   0.113E-01    0.130E-01
DAV:   2    -0.314318851224E+03   -0.27784E-05   -0.33281E-05 15975   0.422E-02    0.119E-01
DAV:   3    -0.314318852250E+03   -0.10263E-05   -0.57836E-06 12054   0.251E-02    0.947E-02
DAV:   4    -0.314318855035E+03   -0.27847E-05   -0.17509E-06  9906   0.500E-02    0.260E-02
DAV:   5    -0.314318855805E+03   -0.77008E-06   -0.35303E-06  9750   0.185E-02
   1 F= -.31431886E+03 E0= -.31431886E+03  d E =-.197618E-54  mag=     2.0000

GeF4, as DFT relaxed it:
I-43m; a 5.262, b 5.262, c 5.262, α 90.0, β 90.0, γ 90.0
Ge 2a 0.000 0.000 0.000
F 8c 0.686 0.314 0.314
Ge has 4 F at 1.70 Å.

The relaxation of GeF4 on the coarser k-mesh, printed by the script:
step  energy/eV  volume/Å³  force/(eV/Å)  pressure/GPa  cycles
   1   -37.2898     79.327        0.1959         0.147       8
   2  -37.29648     77.751        0.2124         0.337      11
   3   -37.3028     70.138        0.0842         1.185      14
   4  -37.30945     73.934        0.0235         -0.22      12
   5  -37.30973     73.334        0.0005        -0.036      13
   6  -37.30989     72.856         0.001         0.042      12

VASP's OSZICAR for GeF4, on the final 6×6×6 k-mesh:
       N       E                     dE             d eps       ncg     rms          rms(c)
DAV:   1    -0.373150734040E+02   -0.37315E+02   -0.97040E-01  1856   0.164E+01    0.155E+00
DAV:   2    -0.373100178101E+02    0.50556E-02   -0.64425E-02  2624   0.245E+00    0.138E+00
DAV:   3    -0.373097778885E+02    0.23992E-03   -0.50895E-03  2480   0.837E-01    0.510E-01
DAV:   4    -0.373098366739E+02   -0.58785E-04   -0.41360E-04  2512   0.618E-01    0.871E-02
DAV:   5    -0.373098440543E+02   -0.73804E-05   -0.73901E-05  2816   0.183E-01    0.396E-02
DAV:   6    -0.373098482950E+02   -0.42408E-05   -0.18856E-05  2528   0.389E-02    0.220E-02
DAV:   7    -0.373098495578E+02   -0.12628E-05   -0.99433E-07  1776   0.234E-02
   1 F= -.37309850E+02 E0= -.37309850E+02  d E =-.338712E-40

Ge3F8, as DFT relaxed it:
P21/c; a 4.857, b 5.052, c 12.606, α 90.0, β 112.0, γ 90.0
Ge 4e 0.626 0.911 0.668
Ge 2a 0.000 0.500 0.500
F 4e 0.220 0.805 0.556
F 4e 0.667 0.687 0.461
F 4e 0.015 0.553 0.361
F 4e 0.590 0.583 0.749
Ge has 3 or 6 F at 1.78–2.02 Å.

The relaxation of Ge3F8 on the coarser k-mesh, printed by the script:
step   energy/eV  volume/Å³  force/(eV/Å)  pressure/GPa  cycles
   1  -178.54709     310.89         0.167        -0.269      30
   2  -178.61077    304.711         0.176        -0.772      13
   3  -178.68681    294.657        0.1812        -0.107      13
   4  -178.71316    286.347         0.119         0.483      13
   5  -178.70029    280.819        0.0667         0.691      11
   6  -178.70548    280.608        0.0411         0.565      12
   7  -178.71439    282.932        0.0267         0.513      12
   8  -178.71608    282.932        0.0289         0.416      21
   9  -178.71806    288.627         0.023        -0.096      14
  10  -178.71935    286.752        0.0222        -0.018      12

VASP's OSZICAR for Ge3F8, on the final 5×5×2 k-mesh:
       N       E                     dE             d eps       ncg     rms          rms(c)
DAV:   1    -0.178708543769E+03   -0.17871E+03   -0.39070E+00  6176   0.244E+01    0.187E+00
DAV:   2    -0.178720785449E+03   -0.12242E-01   -0.63022E-01  7240   0.939E+00    0.277E+00
DAV:   3    -0.178727070146E+03   -0.62847E-02   -0.41306E-02  6896   0.163E+00    0.278E+00
DAV:   4    -0.178726826225E+03    0.24392E-03   -0.25597E-03  7328   0.563E-01    0.287E+00
DAV:   5    -0.178720132883E+03    0.66933E-02   -0.20806E-02  7176   0.385E+00    0.193E+00
DAV:   6    -0.178726367461E+03   -0.62346E-02   -0.15468E-02  6536   0.310E+00    0.218E+00
DAV:   7    -0.178731227540E+03   -0.48601E-02   -0.90447E-03  7200   0.152E+00    0.196E+00
DAV:   8    -0.178728171515E+03    0.30560E-02   -0.41365E-03  6936   0.938E-01    0.184E+00
DAV:   9    -0.178727993588E+03    0.17793E-03   -0.24833E-04  7176   0.148E-01    0.181E+00
DAV:  10    -0.178727335145E+03    0.65844E-03   -0.11589E-04  6320   0.355E-01    0.169E+00
DAV:  11    -0.178723670229E+03    0.36649E-02   -0.32588E-03  6360   0.179E+00    0.125E+00
DAV:  12    -0.178723097171E+03    0.57306E-03   -0.70612E-04  7152   0.363E-01    0.115E+00
DAV:  13    -0.178723119345E+03   -0.22174E-04   -0.13313E-04  6544   0.735E-02    0.115E+00
DAV:  14    -0.178723104750E+03    0.14595E-04   -0.48494E-06  2800   0.386E-02    0.114E+00
DAV:  15    -0.178722912815E+03    0.19194E-03   -0.28492E-05  3544   0.134E-01    0.109E+00
DAV:  16    -0.178721168139E+03    0.17447E-02   -0.26516E-03  6344   0.149E+00    0.723E-01
DAV:  17    -0.178720037282E+03    0.11309E-02   -0.32254E-03  6432   0.163E+00    0.441E-01
DAV:  18    -0.178719846272E+03    0.19101E-03   -0.11658E-03  6848   0.717E-01    0.300E-01
DAV:  19    -0.178719856125E+03   -0.98531E-05   -0.50587E-04  7040   0.170E-01    0.129E-01
DAV:  20    -0.178719876346E+03   -0.20222E-04   -0.70265E-05  4576   0.146E-01    0.154E-01
DAV:  21    -0.178719871993E+03    0.43528E-05   -0.55817E-06  2680   0.247E-02
   1 F= -.17871987E+03 E0= -.17871987E+03  d E =-.134219E-23

The lowest states of the two searches for LaYbGe2F13, in the potential:
group  atoms  Å³/atom  meV/atom
P1        34    13.48       0.0
P1        34    13.70       6.1
P1        34    13.62       6.5
P1        34    13.29      11.4
P1        34    13.53      13.0
P1        34    13.87      13.2
P1        34    13.97      35.0
P1        34    13.35      38.2
P1        34    14.39      38.6
P1        34    15.79      38.7
P1        34    14.41      40.0
P1        34    14.44      40.3

The lowest of them:
P1; a 7.763, b 7.797, c 7.818, α 81.2, β 88.6, γ 78.7
La 0.248 0.182 0.254
La 0.184 0.527 0.832
Yb 0.809 0.929 0.751
Yb 0.807 0.507 0.173
Ge 0.778 0.006 0.244
Ge 0.329 0.650 0.301
Ge 0.287 0.015 0.778
Ge 0.705 0.470 0.686
F 0.471 0.496 0.684
F 0.936 0.446 0.689
F 0.260 0.247 0.729
F 0.320 0.783 0.819
F 0.366 0.407 0.367
F 0.025 0.767 0.644
F 0.006 0.009 0.254
F 0.548 0.004 0.247
F 0.527 0.628 0.156
F 0.014 0.378 0.351
F 0.824 0.769 0.269
F 0.730 0.243 0.223
F 0.684 0.707 0.673
F 0.697 0.497 0.454
F 0.052 0.036 0.781
F 0.520 0.999 0.784
F 0.889 0.693 0.950
F 0.278 0.017 0.006
F 0.376 0.330 0.031
F 0.188 0.627 0.122
F 0.029 0.351 0.040
F 0.782 0.019 0.015
F 0.699 0.451 0.917
F 0.729 0.235 0.698
F 0.764 0.003 0.473
F 0.292 0.011 0.549
La has 8 or 9 F at 2.27–2.62 Å; Yb has 8 F at 2.13–2.33 Å; Ge has 3 or 6 F at 1.76–1.88 Å.

The lowest states of the two searches for LaYb2Ge4F23, in the potential:
group  atoms  Å³/atom  meV/atom
P1        30    13.99       0.0
P1        60    13.96       2.6
P1        60    14.02       2.8
P1        60    13.89       2.9
P1        30    13.98       3.1
P1        60    14.01       3.4
P1        60    14.26       3.6
P1        60    14.14       4.2
P1        30    13.76       7.1
P1        60    13.96       7.8
P1        30    14.25       9.6
P1        60    13.65      10.6

The lowest of them:
P1; a 5.298, b 8.746, c 10.075, α 113.5, β 99.5, γ 91.7
La 0.565 0.115 0.946
Yb 0.962 0.495 0.371
Yb 0.685 0.848 0.223
Ge 0.100 0.501 0.005
Ge 0.007 0.898 0.738
Ge 0.249 0.079 0.385
Ge 0.565 0.514 0.674
F 0.726 0.995 0.709
F 0.067 0.498 0.830
F 0.855 0.329 0.942
F 0.210 0.056 0.729
F 0.966 0.019 0.437
F 0.143 0.504 0.191
F 0.711 0.306 0.190
F 0.610 0.927 0.048
F 0.071 0.949 0.202
F 0.398 0.896 0.385
F 0.344 0.675 0.081
F 0.516 0.104 0.304
F 0.802 0.748 0.763
F 0.733 0.652 0.297
F 0.859 0.642 0.052
F 0.345 0.553 0.524
F 0.782 0.451 0.534
F 0.399 0.213 0.562
F 0.983 0.761 0.551
F 0.113 0.253 0.357
F 0.292 0.820 0.793
F 0.035 0.035 0.936
F 0.340 0.359 0.974
La has 8 F at 2.26–2.64 Å; Yb has 7 or 8 F at 2.12–2.34 Å; Ge has 3 or 6 F at 1.73–2.14 Å.

The lowest states of the two searches for LaYb2Ge2F15, in the potential:
group  atoms  Å³/atom  meV/atom
P1        40    14.15       0.0
P1        40    14.45       0.2
P1        40    14.10       0.9
P1        40    14.32       1.6
P1        40    14.49       1.7
P1        40    13.82       2.7
P21       40    14.38       3.7
P1        40    14.76       5.3
P1        40    14.21       6.8
P1        40    14.39       7.7
P1        40    14.24      11.8
P1        40    14.16      12.1

The lowest of them:
P1; a 6.946, b 9.154, c 10.181, α 84.7, β 70.1, γ 68.4
La 0.023 0.597 0.312
La 0.696 0.942 0.627
Yb 0.665 0.295 0.356
Yb 0.382 0.391 0.872
Yb 0.180 0.183 0.440
Yb 0.318 0.738 0.578
Ge 0.010 0.971 0.041
Ge 0.467 0.058 0.044
Ge 0.952 0.459 0.711
Ge 0.605 0.603 0.093
F 0.515 0.120 0.460
F 0.516 0.217 0.713
F 0.035 0.803 0.153
F 0.369 0.644 0.255
F 0.260 0.492 0.076
F 0.870 0.142 0.483
F 0.980 0.336 0.310
F 0.047 0.755 0.478
F 0.608 0.191 0.968
F 0.241 0.209 0.006
F 0.548 0.962 0.880
F 0.314 0.374 0.368
F 0.305 0.943 0.120
F 0.392 0.141 0.215
F 0.037 0.440 0.862
F 0.723 0.403 0.808
F 0.783 0.658 0.740
F 0.710 0.924 0.071
F 0.908 0.450 0.547
F 0.110 0.251 0.664
F 0.282 0.939 0.444
F 0.993 0.881 0.706
F 0.767 0.629 0.195
F 0.184 0.507 0.620
F 0.552 0.513 0.463
F 0.353 0.603 0.766
F 0.687 0.392 0.151
F 0.372 0.897 0.693
F 0.854 0.094 0.207
F 0.672 0.755 0.473
La has 9 F at 2.30–2.68 Å; Yb has 7 or 8 F at 2.08–2.55 Å (uncounted ones from 2.54); Ge has 2 to 6 F at 1.75–1.90 Å.

The lowest states of the two searches for LaYbGeF9, in the potential:
group  atoms  Å³/atom  meV/atom
P1        24    13.56       0.0
P1        24    13.42       0.0
P1        24    13.71       0.8
P1        24    13.72       1.9
P1        24    13.55       2.8
P1        24    14.62       2.8
P1        24    13.12       4.9
P1        24    15.14       7.0
P1        24    15.30       7.3
P1        24    14.81       7.6
P1        24    14.76       7.7
P1        24    14.68       9.4

The lowest of them:
P1; a 6.982, b 7.111, c 7.940, α 70.9, β 88.3, γ 62.1
La 0.336 0.077 0.789
La 0.011 0.819 0.672
Yb 0.634 0.463 0.636
Yb 0.973 0.029 0.147
Ge 0.433 0.295 0.268
Ge 0.800 0.644 0.161
F 0.975 0.203 0.625
F 0.555 0.708 0.038
F 0.485 0.436 0.406
F 0.745 0.312 0.921
F 0.896 0.347 0.238
F 0.746 0.053 0.362
F 0.396 0.761 0.704
F 0.114 0.886 0.939
F 0.169 0.856 0.403
F 0.667 0.093 0.714
F 0.205 0.140 0.048
F 0.671 0.669 0.354
F 0.699 0.951 0.074
F 0.838 0.612 0.658
F 0.315 0.441 0.723
F 0.934 0.625 0.969
F 0.351 0.149 0.466
F 0.031 0.634 0.266
La has 8 or 9 F at 2.32–2.64 Å; Yb has 8 F at 2.11–2.49 Å; Ge has 3 or 6 F at 1.77–2.00 Å.

The lowest states of the two searches for LaYb3Ge3F21, in the potential:
group  atoms  Å³/atom  meV/atom
P1        56    13.79       0.0
P1        56    13.46       0.2
P1        56    14.69       1.1
P1        56    14.52       2.1
P1        56    13.74       2.7
P1        56    15.40       3.1
P1        56    15.40       3.2
P1        56    15.34       3.7
P1        56    13.82       3.8
P1        56    14.76       3.9
P1        56    13.71       3.9
P1        56    14.99       4.3

The lowest of them:
P1; a 7.778, b 10.327, c 10.945, α 116.4, β 97.4, γ 94.1
La 0.158 0.970 0.980
La 0.479 0.192 0.433
Yb 0.537 0.459 0.233
Yb 0.982 0.754 0.523
Yb 0.907 0.678 0.110
Yb 0.998 0.416 0.247
Yb 0.420 0.189 0.816
Yb 0.309 0.602 0.688
Ge 0.932 0.081 0.334
Ge 0.981 0.182 0.738
Ge 0.823 0.577 0.743
Ge 0.478 0.829 0.508
Ge 0.433 0.684 0.036
Ge 0.740 0.071 0.983
F 0.252 0.844 0.507
F 0.545 0.368 0.370
F 0.026 0.670 0.306
F 0.522 0.224 0.662
F 0.436 0.673 0.341
F 0.742 0.403 0.608
F 0.518 0.977 0.678
F 0.381 0.527 0.855
F 0.332 0.390 0.552
F 0.889 0.893 0.305
F 0.977 0.467 0.074
F 0.836 0.658 0.630
F 0.124 0.562 0.482
F 0.162 0.796 0.719
F 0.136 0.779 0.087
F 0.606 0.622 0.752
F 0.703 0.079 0.279
F 0.696 0.191 0.897
F 0.916 0.751 0.884
F 0.158 0.088 0.394
F 0.153 0.146 0.864
F 0.725 0.311 0.159
F 0.877 0.974 0.844
F 0.666 0.744 0.031
F 0.196 0.238 0.702
F 0.048 0.538 0.727
F 0.884 0.152 0.502
F 0.682 0.596 0.165
F 0.803 0.550 0.372
F 0.707 0.818 0.513
F 0.340 0.085 0.194
F 0.411 0.053 0.922
F 0.361 0.781 0.919
F 0.987 0.191 0.073
F 0.962 0.999 0.157
F 0.264 0.402 0.228
F 0.494 0.946 0.429
F 0.437 0.370 0.013
F 0.457 0.706 0.583
F 0.006 0.988 0.616
F 0.825 0.518 0.874
F 0.979 0.260 0.344
La has 8 or 10 F at 2.27–2.71 Å; Yb has 7 or 8 F at 2.07–2.39 Å; Ge has 3 or 6 F at 1.74–2.06 Å.

The lowest states of the two searches for LaYbGe3F17, in the potential:
group  atoms  Å³/atom  meV/atom
P1        44    13.79       0.0
P1        44    13.74       6.4
P1        44    13.71       6.6
P1        44    13.84       7.3
P1        44    13.97       8.7
P1        44    13.93       8.8
P1        44    13.63       9.5
P1        44    13.33      11.4
P1        44    13.21      12.5
P1        44    13.27      14.0
P1        44    13.67      14.1
P1        44    13.74      14.4

The lowest of them:
P1; a 6.992, b 9.114, c 10.215, α 71.5, β 79.6, γ 85.9
La 0.760 0.590 0.130
La 0.087 0.161 0.823
Yb 0.936 0.210 0.389
Yb 0.995 0.523 0.532
Ge 0.542 0.046 0.059
Ge 0.080 0.868 0.220
Ge 0.285 0.406 0.041
Ge 0.832 0.829 0.714
Ge 0.472 0.428 0.518
Ge 0.345 0.917 0.559
F 0.106 0.761 0.398
F 0.385 0.489 0.870
F 0.455 0.502 0.098
F 0.897 0.959 0.795
F 0.861 0.764 0.249
F 0.399 0.069 0.929
F 0.131 0.286 0.997
F 0.096 0.803 0.660
F 0.610 0.855 0.057
F 0.968 0.020 0.282
F 0.996 0.419 0.746
F 0.815 0.698 0.618
F 0.961 0.259 0.586
F 0.637 0.025 0.206
F 0.191 0.307 0.222
F 0.096 0.547 0.043
F 0.826 0.990 0.554
F 0.283 0.020 0.688
F 0.307 0.977 0.190
F 0.841 0.673 0.874
F 0.615 0.275 0.470
F 0.467 0.245 0.061
F 0.385 0.296 0.684
F 0.585 0.846 0.759
F 0.550 0.562 0.348
F 0.799 0.326 0.209
F 0.197 0.069 0.449
F 0.220 0.729 0.164
F 0.744 0.138 0.937
F 0.035 0.968 0.048
F 0.267 0.390 0.450
F 0.671 0.480 0.578
F 0.311 0.572 0.564
F 0.933 0.469 0.351
La has 8 or 9 F at 2.30–2.64 Å; Yb has 8 F at 2.09–2.38 Å; Ge has 3 or 6 F at 1.70–2.02 Å.

Further known sources of error: the choice of spin order or orbital filling.
